# Inelastic neutron scattering: Hf8GaMo4, polymorph F2

Hf8GaMo4 is treated as an alloy, with no charges.

Inelastic neutron scattering of polymorph F2: peaks of a powder's coherent one-phonon spectrum at 20 K, from the learned potential's phonons, averaged over Q from 2 to 10 1/Å
Polymorph F2's values are those of ordering F2-1 (C2/m, 26 atoms) alone. It stands for 100% of the weight at 300 K, which is its own and that of any other orderings that weren't calculated and are assigned to it. It is periodic, so disorder among the sites isn't included.
A peak is a bin, 0.37 meV wide, that stands over three combined standard errors above the dip between it and any higher one. The search starts after the first bin that lies wholly above 0.1 THz, and at most the ten highest are listed.
| Energy (meV) | THz | S (fm² per meV and atom) | Standard error of S over ten batches of directions |
| --- | --- | --- | --- |
| 10.5 | 2.53 | 0.1547 | ±0.0055 |
| 11.9 | 2.88 | 0.1709 | ±0.0045 |
| 18.9 | 4.57 | 0.1086 | ±0.0033 |
| 20.4 | 4.93 | 0.1299 | ±0.0049 |
| 21.8 | 5.28 | 0.1426 | ±0.0032 |
| 23.3 | 5.64 | 0.1125 | ±0.0038 |
| 28.1 | 6.79 | 0.0155 | ±0.0011 |

Limits and warnings
The bars cover the sampling alone. Incoherent scattering, absorption, scattering by several phonons and the modes' widths are left out, as is which Q and E an instrument can reach.

Wall time and hardware
The phonons, the pair distributions and the neutron spectra together, in the learned potential, for F2 (26 atoms in the cell): 29 s on one H100 and 20 CPU cores, both shared with up to five other calculations.
